# Phonons of S1900 in DFT: KRbTa3AuO9

Calculated with VASP (r²SCAN+rVV10) and phonopy.

## The displacements

| Run | Atom | Displacement (Å) | Energy above the undisplaced cell (meV) | Restoring force over displacement (eV/Å²) | Electronic steps |
| --- | --- | --- | --- | --- | --- |
| 1 | O 1 | 0.0063 −0.0190 0.0000 | 1.27 | 6.483 | 12 |
| 2 | O 1 | 0.0190 0.0063 0.0000 | 1.21 | 6.452 | 12 |
| 3 | O 1 | −0.0000 0.0000 0.0200 | 5.69 | 27.605 | 12 |
| 4 | O 6 | 0.0063 −0.0190 0.0000 | 1.68 | 9.240 | 12 |
| 5 | O 6 | 0.0190 0.0063 0.0000 | 3.91 | 20.607 | 12 |
| 6 | O 6 | −0.0000 0.0000 0.0200 | 1.74 | 5.509 | 12 |
| 7 | O 11 | 0.0063 −0.0190 0.0000 | 4.15 | 20.697 | 12 |
| 8 | O 11 | 0.0190 0.0063 0.0000 | 1.57 | 9.177 | 12 |
| 9 | O 11 | −0.0000 0.0000 0.0200 | 1.75 | 5.512 | 12 |
| 10 | O 16 | 0.0063 −0.0190 0.0000 | 0.74 | 3.676 | 12 |
| 11 | O 16 | 0.0190 0.0063 0.0000 | 0.73 | 3.641 | 12 |
| 12 | O 16 | −0.0000 0.0000 0.0200 | 5.94 | 30.067 | 12 |
| 13 | O 21 | 0.0063 −0.0190 0.0000 | 4.17 | 20.642 | 13 |
| 14 | O 21 | 0.0190 0.0063 0.0000 | 1.53 | 9.149 | 13 |
| 15 | O 21 | −0.0000 0.0000 0.0200 | 1.60 | 5.567 | 12 |
| 16 | O 26 | 0.0063 −0.0190 0.0000 | 1.63 | 9.184 | 13 |
| 17 | O 26 | 0.0190 0.0063 0.0000 | 3.90 | 20.611 | 12 |
| 18 | O 26 | −0.0000 0.0000 0.0200 | 1.59 | 5.552 | 13 |
| 19 | O 31 | 0.0063 −0.0190 0.0000 | 1.48 | 7.508 | 13 |
| 20 | O 31 | 0.0190 0.0063 0.0000 | 1.40 | 7.467 | 12 |
| 21 | O 31 | −0.0000 0.0000 0.0200 | 4.39 | 22.121 | 12 |
| 22 | O 36 | 0.0063 −0.0190 0.0000 | 1.88 | 10.305 | 12 |
| 23 | O 36 | 0.0190 0.0063 0.0000 | 4.02 | 20.834 | 12 |
| 24 | O 36 | −0.0000 0.0000 0.0200 | 1.87 | 6.765 | 12 |
| 25 | O 41 | 0.0063 −0.0190 0.0000 | 4.22 | 20.881 | 12 |
| 26 | O 41 | 0.0190 0.0063 0.0000 | 1.84 | 10.337 | 12 |
| 27 | O 41 | −0.0000 0.0000 0.0200 | 1.88 | 6.766 | 12 |
| 28 | K 46 | 0.0063 −0.0190 0.0000 | 0.99 | 4.978 | 12 |
| 29 | K 46 | 0.0190 0.0063 0.0000 | 0.96 | 4.983 | 12 |
| 30 | K 46 | −0.0000 0.0000 0.0200 | 1.08 | 5.062 | 12 |
| 31 | Rb 51 | 0.0063 −0.0190 0.0000 | 1.52 | 7.572 | 12 |
| 32 | Rb 51 | 0.0190 0.0063 0.0000 | 1.51 | 7.569 | 12 |
| 33 | Rb 51 | −0.0000 0.0000 0.0200 | 1.37 | 7.337 | 14 |
| 34 | Ta 56 | 0.0063 −0.0190 0.0000 | 4.84 | 23.497 | 12 |
| 35 | Ta 56 | 0.0190 0.0063 0.0000 | 5.16 | 23.449 | 12 |
| 36 | Ta 56 | −0.0000 0.0000 0.0200 | 4.12 | 26.904 | 12 |
| 37 | Ta 61 | 0.0063 −0.0190 0.0000 | 4.91 | 23.825 | 12 |
| 38 | Ta 61 | 0.0190 0.0063 0.0000 | 5.23 | 23.771 | 13 |
| 39 | Ta 61 | −0.0000 0.0000 0.0200 | 3.95 | 25.934 | 12 |
| 40 | Ta 66 | 0.0063 −0.0190 0.0000 | 5.63 | 27.455 | 12 |
| 41 | Ta 66 | 0.0190 0.0063 0.0000 | 5.92 | 27.410 | 13 |
| 42 | Ta 66 | −0.0000 0.0000 0.0200 | 4.39 | 26.986 | 12 |
| 43 | Au 71 | 0.0063 −0.0190 0.0000 | 0.40 | 1.749 | 12 |
| 44 | Au 71 | 0.0190 0.0063 0.0000 | 0.51 | 1.728 | 12 |
| 45 | Au 71 | −0.0000 0.0000 0.0200 | 0.36 | 1.853 | 12 |
| 46 | O 1 | −0.0063 0.0190 −0.0000 | 1.34 | 6.546 | 12 |
| 47 | O 1 | −0.0190 −0.0063 −0.0000 | 1.38 | 6.527 | 12 |
| 48 | O 1 | 0.0000 0.0000 −0.0200 | 5.14 | 26.548 | 12 |
| 49 | O 6 | −0.0063 0.0190 −0.0000 | 2.00 | 9.192 | 12 |
| 50 | O 6 | −0.0190 −0.0063 −0.0000 | 4.39 | 20.923 | 12 |
| 51 | O 6 | 0.0000 0.0000 −0.0200 | 0.41 | 5.332 | 12 |
| 52 | O 11 | −0.0063 0.0190 −0.0000 | 4.22 | 21.166 | 12 |
| 53 | O 11 | −0.0190 −0.0063 −0.0000 | 2.10 | 9.152 | 12 |
| 54 | O 11 | 0.0000 0.0000 −0.0200 | 0.41 | 5.351 | 13 |
| 55 | O 16 | −0.0063 0.0190 −0.0000 | 0.75 | 3.747 | 12 |
| 56 | O 16 | −0.0190 −0.0063 −0.0000 | 0.73 | 3.688 | 12 |
| 57 | O 16 | 0.0000 0.0000 −0.0200 | 5.93 | 29.353 | 12 |
| 58 | O 21 | −0.0063 0.0190 −0.0000 | 4.16 | 21.010 | 12 |
| 59 | O 21 | −0.0190 −0.0063 −0.0000 | 2.14 | 9.146 | 12 |
| 60 | O 21 | 0.0000 0.0000 −0.0200 | 0.64 | 5.595 | 12 |
| 61 | O 26 | −0.0063 0.0190 −0.0000 | 2.04 | 9.138 | 13 |
| 62 | O 26 | −0.0190 −0.0063 −0.0000 | 4.39 | 20.849 | 12 |
| 63 | O 26 | 0.0000 0.0000 −0.0200 | 0.64 | 5.591 | 12 |
| 64 | O 31 | −0.0063 0.0190 −0.0000 | 1.54 | 7.582 | 12 |
| 65 | O 31 | −0.0190 −0.0063 −0.0000 | 1.60 | 7.550 | 12 |
| 66 | O 31 | 0.0000 0.0000 −0.0200 | 4.26 | 21.164 | 12 |
| 67 | O 36 | −0.0063 0.0190 −0.0000 | 2.23 | 10.283 | 12 |
| 68 | O 36 | −0.0190 −0.0063 −0.0000 | 4.34 | 21.008 | 12 |
| 69 | O 36 | 0.0000 0.0000 −0.0200 | 0.81 | 6.743 | 13 |
| 70 | O 41 | −0.0063 0.0190 −0.0000 | 4.18 | 21.136 | 13 |
| 71 | O 41 | −0.0190 −0.0063 −0.0000 | 2.29 | 10.314 | 12 |
| 72 | O 41 | 0.0000 0.0000 −0.0200 | 0.81 | 6.753 | 12 |
| 73 | K 46 | −0.0063 0.0190 −0.0000 | 1.01 | 4.971 | 12 |
| 74 | K 46 | −0.0190 −0.0063 −0.0000 | 1.04 | 4.976 | 13 |
| 75 | K 46 | 0.0000 0.0000 −0.0200 | 0.93 | 5.006 | 12 |
| 76 | Rb 51 | −0.0063 0.0190 −0.0000 | 1.51 | 7.565 | 13 |
| 77 | Rb 51 | −0.0190 −0.0063 −0.0000 | 1.52 | 7.566 | 19 |
| 78 | Rb 51 | 0.0000 0.0000 −0.0200 | 1.54 | 7.291 | 12 |
| 79 | Ta 56 | −0.0063 0.0190 −0.0000 | 4.45 | 23.002 | 12 |
| 80 | Ta 56 | −0.0190 −0.0063 −0.0000 | 4.11 | 22.949 | 12 |
| 81 | Ta 56 | 0.0000 0.0000 −0.0200 | 6.90 | 28.228 | 12 |
| 82 | Ta 61 | −0.0063 0.0190 −0.0000 | 4.54 | 23.434 | 12 |
| 83 | Ta 61 | −0.0190 −0.0063 −0.0000 | 4.20 | 23.389 | 12 |
| 84 | Ta 61 | 0.0000 0.0000 −0.0200 | 6.56 | 26.741 | 12 |
| 85 | Ta 66 | −0.0063 0.0190 −0.0000 | 5.30 | 27.203 | 14 |
| 86 | Ta 66 | −0.0190 −0.0063 −0.0000 | 4.99 | 27.178 | 12 |
| 87 | Ta 66 | 0.0000 0.0000 −0.0200 | 6.74 | 28.709 | 13 |
| 88 | Au 71 | −0.0063 0.0190 −0.0000 | 0.30 | 1.743 | 12 |
| 89 | Au 71 | −0.0190 −0.0063 −0.0000 | 0.19 | 1.726 | 12 |
| 90 | Au 71 | 0.0000 0.0000 −0.0200 | 0.39 | 1.842 | 12 |

## The run that the report quotes

```
DAV:   6    -0.158204258576E+04    0.52839E-03   -0.88806E-03 12344   0.425E-01    0.823E-01
DAV:   7    -0.158204287194E+04   -0.28618E-03   -0.35181E-03 12656   0.210E-01    0.311E-01
DAV:   8    -0.158204286571E+04    0.62256E-05   -0.83235E-04 12656   0.114E-01    0.162E-01
DAV:   9    -0.158204287124E+04   -0.55210E-05   -0.26882E-04 12664   0.554E-02    0.207E-01
DAV:  10    -0.158204287340E+04   -0.21637E-05   -0.11332E-04 11864   0.342E-02    0.730E-02
DAV:  11    -0.158204287170E+04    0.16998E-05   -0.44798E-05 11208   0.252E-02    0.617E-02
DAV:  12    -0.158204287189E+04   -0.18725E-06   -0.13262E-05  7344   0.132E-02
   1 F= -.15820429E+04 E0= -.15820429E+04  d E =-.938475E-14
```

```
  FREE ENERGIE OF THE ION-ELECTRON SYSTEM (eV)
  ---------------------------------------------------
  free  energy   TOTEN  =     -1582.04287189 eV

  energy  without entropy=    -1582.04287189  energy(sigma->0) =    -1582.04287189
 POSITION                                       TOTAL-FORCE (eV/Angst)
 -----------------------------------------------------------------------------------
      2.80919     -0.00000      0.00189         0.001229      0.000196      0.114600
      5.62889     -2.81943      0.00313         0.005372     -0.002615      0.002918
      8.44860     -5.63885      0.00437         0.005129      0.002930      0.002870
      8.44860     -0.00000      0.00437         0.001528     -0.003924      0.002667
      2.80919     -5.63885      0.00189         0.000667      0.003288      0.002593
      7.03271     -7.04497     10.03386         0.065005      0.049419     -0.021182
      7.03271     -1.40612     10.03386         0.015277     -0.006155     -0.036330
      9.85241     -4.22554     10.03510         0.013745     -0.003393     -0.036206
      1.39330     -1.40612     10.03137        -0.035183     -0.051981     -0.021933
      4.21300     -4.22554     10.03261         0.014573     -0.004709     -0.036507
      4.21300     -1.41331     10.03261         0.065595     -0.049818     -0.021324
      7.03271     -4.23274     10.03386         0.015762      0.006028     -0.036414
      7.03271      1.40612     10.03386         0.014269      0.005611     -0.036629
      9.85241     -1.41331     10.03510         0.009496      0.003002     -0.036430
      4.21300     -7.05217     10.03261        -0.036534      0.052134     -0.022109
      2.79515     -0.00000      8.03301        -0.006127      0.000320     -0.599404
      5.61486     -2.81943      8.01426        -0.001997      0.000089     -0.021596
      8.43456     -5.63885      8.01550        -0.000797      0.000152     -0.021591
      8.43456     -0.00000      8.01550        -0.000123     -0.000992     -0.021495
      2.79516     -5.63885      8.01301        -0.000010      0.000725     -0.021503
      4.20809     -1.41441      6.05235        -0.032079      0.052044     -0.007129
      7.02779     -4.23383      6.05360         0.011888      0.006565     -0.028278
      7.02779      1.40502      6.05360         0.014252      0.007196     -0.028000
      9.84749     -1.41441      6.05484         0.014769      0.007899     -0.028233
      4.20809     -7.05326      6.05235         0.058530     -0.037897     -0.007298
      7.02779     -7.04388      6.05360        -0.032109     -0.052646     -0.007036
      7.02779     -1.40502      6.05360         0.013911     -0.003857     -0.028178
      9.84749     -4.22445      6.05484         0.016170     -0.010552     -0.028239
      1.38838     -1.40502      6.05111         0.059285      0.038820     -0.007222
      4.20809     -4.22445      6.05235         0.015032     -0.006540     -0.028064
      2.80998     -0.00000      4.02976         0.007526      0.000267      0.118100
      5.62968     -2.81943      4.03101        -0.000169      0.002222      0.012664
      8.44938     -5.63885      4.03225         0.000300     -0.002740      0.012776
      8.44938     -0.00000      4.03225         0.005862      0.000935      0.012987
      2.80998     -5.63885      4.02976         0.006334     -0.000513      0.012991
      7.03642     -7.04735      1.97817         0.011353     -0.004279     -0.016127
      7.03642     -1.40850      1.97817         0.010677     -0.005791     -0.021118
      9.85613     -4.22793      1.97941         0.011502     -0.007266     -0.021109
      1.39702     -1.40850      1.97568         0.009044     -0.006595     -0.016265
      4.21672     -4.22793      1.97692         0.011593     -0.005808     -0.021003
      4.21672     -1.41093      1.97692         0.011973      0.003297     -0.016272
      7.03642     -4.23036      1.97817         0.010658      0.006475     -0.021129
      7.03642      1.40850      1.97817         0.011339      0.006650     -0.021015
      9.85613     -1.41093      1.97941         0.008962      0.006027     -0.021043
      4.21672     -7.04978      1.97692         0.008294      0.007174     -0.016285
      0.00506     -0.00000     11.95555         0.005451      0.000047     -0.007768
      2.82477     -2.81943     11.95679         0.002144      0.003733     -0.008121
      5.64447     -5.63885     11.95804         0.002224     -0.003744     -0.008091
      5.64447      0.00000     11.95804        -0.001428      0.000200     -0.008315
      8.46417     -2.81943     11.95928         0.002142      0.000013     -0.005808
     -0.00009      0.00000      3.99299        -0.003221      0.000133     -0.000060
      2.81961     -2.81943      3.99424        -0.000177     -0.002982     -0.000204
      5.63931     -5.63885      3.99548        -0.000313      0.003374     -0.000181
      5.63931     -0.00000      3.99548         0.003703     -0.000037     -0.000323
      8.45902     -2.81943      3.99672        -0.000030     -0.000261      0.002321
      2.85611     -0.00000      9.93597        -0.016655     -0.000204      0.291489
      5.67581     -2.81943      9.93722        -0.052368      0.024092      0.078074
      8.49551     -5.63885      9.93846        -0.051475     -0.025969      0.078236
      8.49551      0.00000      9.93846        -0.004162      0.024182      0.078586
      2.85611     -5.63885      9.93597        -0.002101     -0.022902      0.078719
      2.84083     -0.00000      5.98922        -0.031803     -0.000280      0.100649
      5.66053     -2.81943      5.99047        -0.002249     -0.021536      0.072002
      8.48023     -5.63885      5.99171        -0.004506      0.024056      0.071899
      8.48023      0.00000      5.99171        -0.047449     -0.024344      0.071342
      2.84083     -5.63885      5.98922        -0.049787      0.021474      0.071347
      2.83302     -0.00000      1.93176        -0.023753     -0.000267     -0.038362
      5.65272     -2.81943      1.93301        -0.025358      0.001062      0.030915
      8.47243     -5.63885      1.93425        -0.025393     -0.000581      0.030931
      8.47243      0.00000      1.93425        -0.023454      0.000476      0.031210
      2.83302     -5.63885      1.93176        -0.023222     -0.000852      0.031195
      0.01603     -0.00000      7.99738        -0.012931     -0.000033      0.009174
      2.83574     -2.81943      7.99863        -0.007315     -0.003050      0.009388
      5.65544     -5.63885      7.99987        -0.007514      0.003815      0.009124
      5.65544     -0.00000      7.99987        -0.003848     -0.001013      0.009736
      8.47514     -2.81943      8.00112        -0.006923      0.000007      0.005426
 -----------------------------------------------------------------------------------
    total drift:                               -0.001683      0.000051      0.028228
```

## Frequencies at the wave vectors that the supercell holds, in THz

(0.400, −0.200, 0.000): 1.16 1.23 1.31 2.11 2.52 3.34 3.73 4.04 4.18 4.40 4.70 4.88 5.20 5.28 5.44 5.67 5.90 6.20 6.34 6.76 6.82 7.32 7.40 7.59 7.95 8.53 8.74 9.68 9.86 11.05 11.25 11.78 11.82 12.25 13.19 13.28 14.96 16.02 16.40 16.88 17.43 18.46 25.62 26.63 27.19

(0.200, 0.400, 0.000): 1.18 1.20 1.33 2.11 2.58 3.32 3.72 4.04 4.18 4.40 4.70 4.87 5.19 5.27 5.43 5.67 5.89 6.21 6.32 6.77 6.82 7.32 7.41 7.56 7.96 8.53 8.73 9.71 9.87 11.03 11.26 11.78 11.82 12.27 13.20 13.28 14.96 16.01 16.38 16.84 17.42 18.47 25.62 26.62 27.19

Further known sources of error: the phonons' missing dipole–dipole term.
